# A search for the easiest hydrolysis for F1-1: Rb2Sr2AsN

Its self-consistent runs, the preliminary ones and those for corrections included. Energies and band edges depend on the cutoff and k-points, and different programs and functionals share no zero
| Program | Functional | Cutoff (eV) | Cell | Å³/atom | k-points | Energy (eV) | Pressure (GPa) | Largest force (eV/Å) |
| --- | --- | --- | --- | --- | --- | --- | --- | --- |
| VASP | r2scan+rvv10 (spin) | 500 | Sr1N2 | 15.262 | 18 | −39.55209 |  | 0.2235 |
| VASP | r2scan+rvv10 (spin) | 600 | Sr1N2 | 14.934 | 27 | −39.58406 | 0.056 | 0.0130 |
| VASP | r2scan+rvv10 | 500 | Sr1N2 | 14.934 | 66 | −39.58064 |  | 0.0143 |
| VASP | r2scan+rvv10 (spin) | 500 | Sr1N2 | 14.934 | 66 | −39.58064 |  | 0.0153 |
| VASP | r2scan+rvv10 (spin) | 500 | Sr1N2 | 14.934 | 66 | −39.58064 |  | 0.0146 |
| VASP | r2scan+rvv10 (spin) | 600 | Sr1N2 | 14.934 | 219 | −39.58200 | −0.120 | 0.0452 |
| VASP | r2scan+rvv10 (spin) | 600 | Sr1N2 | 14.934 | 219 | −39.58205 | −0.131 | 0.0435 |
| VASP | r2scan+rvv10 (spin) | 500 | Sr12As4N4 | 26.382 | 6 | −350.45372 |  | 0.0481 |
| VASP | r2scan+rvv10 | 600 | Sr12As4N4 | 26.043 | 5 | −350.45092 | −0.015 | 0.0013 |
| VASP | r2scan+rvv10 | 600 | Sr12As4N4 | 26.043 | 12 | −350.49207 | 0.016 | 0.0058 |
| VASP | r2scan+rvv10 (spin) | 500 | As4Rb4Sr4 | 35.744 | 6 | −210.81154 |  | 0.0309 |
| VASP | r2scan+rvv10 | 600 | As4Rb4Sr4 | 35.144 | 6 | −210.82237 | 0.008 | 0.0054 |
| VASP | r2scan+rvv10 | 600 | As4Rb4Sr4 | 35.144 | 16 | −210.83335 | 0.023 | 0.0097 |
| VASP | r2scan+rvv10 (spin) | 500 | Sr2N4 | 15.382 | 20 | −79.20417 |  | 0.1830 |
| VASP | r2scan+rvv10 | 600 | Sr2N4 | 15.012 | 30 | −79.19441 | −0.028 | 0.0132 |
| VASP | r2scan+rvv10 | 600 | Sr2N4 | 15.012 | 141 | −79.20358 | −0.113 | 0.0501 |
| VASP | r2scan+rvv10 | 600 | O1H2 | 650.000 | 1 | −15.06425 | −0.002 | 0.0013 |
| VASP | r2scan+rvv10 | 600 | O1H2 | 650.000 | 1 | −15.06426 | −0.002 | 0.0012 |
| VASP | r2scan+rvv10 | 600 | N1H3 | 487.500 | 1 | −20.19734 | −0.005 | 0.0042 |
| VASP | r2scan+rvv10 (spin) | 500 | Rb2N4 | 21.784 | 14 | −69.11117 |  | 0.2656 |
| VASP | r2scan+rvv10 (spin) | 600 | Rb2N4 | 20.873 | 24 | −69.14329 | −0.017 | 0.0161 |
| VASP | r2scan+rvv10 (spin) | 600 | Rb2N4 | 20.877 | 24 | −69.14327 | 0.000 | 0.0024 |
| VASP | r2scan+rvv10 | 500 | Rb2N4 | 20.877 | 57 | −69.12512 |  | 0.1235 |
| VASP | r2scan+rvv10 (spin) | 500 | Rb2N4 | 20.877 | 57 | −69.12483 |  | 0.0128 |
| VASP | r2scan+rvv10 (spin) | 500 | Rb2N4 | 20.877 | 57 | −69.12482 |  | 0.0139 |
| VASP | r2scan+rvv10 (spin) | 600 | Rb2N4 | 20.877 | 115 | −69.14364 | −0.152 | 0.0314 |
| VASP | r2scan+rvv10 (spin) | 500 | Sr1O1 | 17.213 | 10 | −31.40362 |  | 0.0000 |
| VASP | r2scan+rvv10 | 600 | Sr1O1 | 16.991 | 10 | −31.40399 | 0.029 | 0.0000 |
| VASP | r2scan+rvv10 | 600 | Sr1O1 | 16.991 | 29 | −31.40436 | 0.030 | 0.0000 |
| VASP | r2scan+rvv10 (spin) | 500 | Sr4H4N4 | 13.893 | 12 | −138.14850 |  | 0.1686 |
| VASP | r2scan+rvv10 | 600 | Sr4H4N4 | 13.649 | 10 | −138.18239 | −0.018 | 0.0148 |
| VASP | r2scan+rvv10 | 600 | Sr4H4N4 | 13.649 | 30 | −138.19137 | −0.021 | 0.0123 |
| VASP | r2scan+rvv10 (spin) | 500 | Rb6As2 | 42.888 | 6 | −127.07081 |  | 0.0280 |
| VASP | r2scan+rvv10 | 600 | Rb6As2 | 41.802 | 6 | −127.08391 | 0.002 | 0.0017 |
| VASP | r2scan+rvv10 | 600 | Rb6As2 | 41.802 | 10 | −127.10183 | −0.026 | 0.0035 |
